# A swap for S803: Lu9Nb2Tl

Its self-consistent runs, the preliminary ones and those for corrections included. Energies and band edges depend on the program, functional, cutoff and k-points. A gap that is reported also takes in k-points off these meshes. Identical rows are listed once. This build of our DFT code has its own zero of energy, so its totals and levels can't be compared with an earlier build's, and its gaps can differ too
| Program | Functional | Cutoff (eV) | Cell | Å³/atom | k-points | Energy (eV) | Band edges on its mesh (eV) | Pressure (GPa) | Largest force (eV/Å) |
| --- | --- | --- | --- | --- | --- | --- | --- | --- | --- |
| Our DFT code | r2scan+rvv10 | 500 | Lu18Nb4Tl2 | 25.421 | 9 | −84.94549 |  | −0.871 | 0.0440 |
| Our DFT code | r2scan+rvv10 | 500 | Lu18Nb4Tl2 | 25.091 | 23 | −84.96649 |  | 0.003 | 0.0072 |
| Our DFT code | r2scan+rvv10 | 500 | Lu18Nb4Tl2 | 25.091 | 57 | −84.97128 |  | 0.002 | 0.0124 |
| Our DFT code | r2scan+rvv10 | 500 | Lu54Nb12Tl6 | 25.091 | 6 | −254.59838 | −1.3902 −1.3837 | 0.124 | 0.0175 |
| Our DFT code | r2scan+rvv10 (spin) | 500 | Lu54Nb12Tl6 | 25.091 | 6 | −254.59839 | −1.3901 −1.3837 | 0.124 | 0.0175 |
| Our DFT code | r2scan+rvv10 (spin) | 500 | Lu54Nb12Tl6 | 25.091 | 6 | −254.59839 | −1.3902 −1.3837 | 0.124 | 0.0175 |
| Our DFT code | r2scan+rvv10 | 500 | Nb12Lu54Tl6 | 25.091 | 6 | −254.54126 |  | 0.154 | 0.0140 |
| Our DFT code | r2scan+rvv10 (spin) | 500 | Nb12Lu54Tl6 | 25.091 | 6 | −254.61191 |  | 0.224 | 0.1065 |
| Our DFT code | r2scan+rvv10 (spin) | 500 | Nb12Lu54Tl6 | 25.091 | 6 | −254.62454 |  | 0.236 | 0.0166 |
| Our DFT code | r2scan+rvv10 | 500 | Lu18Nb4Tl2 | 25.091 | 13 | −84.95916 |  | 0.039 | 0.0418 |
| Our DFT code | r2scan+rvv10 | 500 | Lu18Nb4Tl2 | 25.091 | 31 | −84.97516 |  |  |  |
| Our DFT code | r2scan+rvv10 | 500 | Lu54Tl6Nb12 | 25.091 | 6 | −254.23699 |  | 0.125 | 0.0061 |
| Our DFT code | r2scan+rvv10 (spin) | 500 | Lu54Tl6Nb12 | 25.091 | 6 | −254.23700 |  | 0.125 | 0.0061 |
| Our DFT code | r2scan+rvv10 | 500 | Lu18Nb4Tl2 | 25.091 | 127 | −84.97069 |  | 0.032 | 0.0345 |
| Our DFT code | r2scan+rvv10 (spin) | 500 | Nb12Lu54Tl6 | 25.091 | 30 | −254.64675 |  | 0.228 | 0.0206 |
| Our DFT code | r2scan+rvv10 | 500 | Lu54Nb12Tl6 | 25.091 | 30 | −254.61481 |  | 0.123 | 0.0193 |
| Our DFT code | r2scan+rvv10 | 500 | Lu54Nb12Tl6 | 25.091 | 6 | −254.87402 |  | 0.037 | 0.0300 |
